# Searches of neighbouring compositions: SmMgScInF11

DFT here is VASP in r²SCAN+rVV10. “The potential” is a learned interatomic potential.

MgSc2F8, as DFT relaxed it:
C2/m; a 8.591, b 6.577, c 5.313, α 90.0, β 113.3, γ 90.0
Mg 2a 0.000 0.000 0.000
Sc 4i 0.192 0.500 0.372
F 2b 0.000 0.500 0.000
F 4i 0.361 0.500 0.211
F 8j 0.843 0.186 0.718
F 2d 0.000 0.500 0.500
Mg has 6 F at 1.94–1.99 Å; Sc has 7 F at 1.95–2.16 Å.

The relaxation of MgSc2F8 on the coarser k-mesh, printed by the script:
step  energy/eV  volume/Å³  force/(eV/Å)  pressure/GPa  cycles
   1  -99.58751    138.172        0.0825         0.007       9
   2  -99.58924    137.892        0.0056        -0.004      12

VASP's OSZICAR for MgSc2F8, on the final 5×5×5 k-mesh:
       N       E                     dE             d eps       ncg     rms          rms(c)
DAV:   1    -0.995865830680E+02   -0.99587E+02   -0.21254E+00  5896   0.209E+01    0.137E+00
DAV:   2    -0.995884723137E+02   -0.18892E-02   -0.25476E-01  7784   0.811E+00    0.464E-01
DAV:   3    -0.995890303919E+02   -0.55808E-03   -0.13242E-02  7856   0.118E+00    0.227E-01
DAV:   4    -0.995891910309E+02   -0.16064E-03   -0.14793E-03  7744   0.602E-01    0.986E-02
DAV:   5    -0.995892498093E+02   -0.58778E-04   -0.24823E-04  6672   0.211E-01    0.237E-02
DAV:   6    -0.995892500620E+02   -0.25271E-06   -0.38135E-05  8392   0.896E-02    0.915E-03
DAV:   7    -0.995892487403E+02    0.13217E-05   -0.41758E-06  4264   0.425E-02
   1 F= -.99589249E+02 E0= -.99589249E+02  d E =-.897051E-13

MgSc2InF11, as DFT relaxed it:
Cc; a 13.976, b 6.324, c 8.860, α 90.0, β 97.8, γ 90.0
Mg 4a 0.249 0.751 0.500
Sc 4a 0.138 0.789 0.878
Sc 4a 0.002 0.755 0.247
In 4a 0.363 0.290 0.619
F 4a 0.421 0.994 0.668
F 4a 0.080 0.504 0.822
F 4a 0.125 0.127 0.883
F 4a 0.375 0.627 0.615
F 4a 0.003 0.891 0.749
F 4a 0.265 0.934 0.992
F 4a 0.229 0.564 0.003
F 4a 0.069 0.794 0.065
F 4a 0.431 0.293 0.427
F 4a 0.300 0.286 0.811
F 4a 0.200 0.787 0.692
Mg has 6 F at 1.92–2.06 Å; Sc has 7 F at 1.96–2.24 Å; In has 7 F at 2.02–2.22 Å.

The relaxation of MgSc2InF11 on the coarser k-mesh, printed by the script:
step   energy/eV  volume/Å³  force/(eV/Å)  pressure/GPa  cycles
   1  -282.93355    387.214        0.2613         0.648      13
   2  -282.95237    387.918        0.0188        -0.005      14

VASP's OSZICAR for MgSc2InF11, on the final 4×4×3 k-mesh:
       N       E                     dE             d eps       ncg     rms          rms(c)
DAV:   1    -0.283311623488E+03   -0.28331E+03   -0.54475E+00  9864   0.240E+01    0.440E+00
DAV:   2    -0.282954906516E+03    0.35672E+00   -0.90943E-01 10104   0.124E+01    0.165E+00
DAV:   3    -0.282953628262E+03    0.12783E-02   -0.23918E-01  9856   0.384E+00    0.151E+00
DAV:   4    -0.282957086187E+03   -0.34579E-02   -0.27848E-02 10088   0.180E+00    0.174E+00
DAV:   5    -0.282953809711E+03    0.32765E-02   -0.12240E-02  9952   0.144E+00    0.129E+00
DAV:   6    -0.282954860077E+03   -0.10504E-02   -0.22770E-03 10176   0.531E-01    0.102E+00
DAV:   7    -0.282954356000E+03    0.50408E-03   -0.40108E-04  9704   0.314E-01    0.901E-01
DAV:   8    -0.282954188584E+03    0.16742E-03   -0.13055E-04  8216   0.136E-01    0.758E-01
DAV:   9    -0.282954036713E+03    0.15187E-03   -0.19005E-04  7824   0.141E-01    0.617E-01
DAV:  10    -0.282953982545E+03    0.54167E-04   -0.84970E-05  5976   0.102E-01    0.510E-01
DAV:  11    -0.282953926480E+03    0.56065E-04   -0.13820E-04  7664   0.106E-01    0.389E-01
DAV:  12    -0.282953908784E+03    0.17696E-04   -0.49130E-05  5360   0.853E-02    0.308E-01
DAV:  13    -0.282953894779E+03    0.14005E-04   -0.16973E-04  8504   0.109E-01    0.170E-01
DAV:  14    -0.282953897720E+03   -0.29413E-05   -0.58009E-05  5832   0.849E-02
   1 F= -.28295390E+03 E0= -.28295390E+03  d E =-.142647E-16

MgIn2F8, as DFT relaxed it:
C2/c; a 11.475, b 6.387, c 8.890, α 90.0, β 116.5, γ 90.0
Mg 4d 0.250 0.250 0.500
In 8f 0.903 0.782 0.992
F 4b 0.000 0.500 0.000
F 8f 0.810 0.783 0.738
F 8f 0.222 0.561 0.476
F 8f 0.081 0.124 0.486
F 4e 0.000 0.199 0.750
Mg has 6 F at 1.92–2.05 Å; In has 7 F at 2.02–2.26 Å.

The relaxation of MgIn2F8 on the coarser k-mesh, printed by the script:
step   energy/eV  volume/Å³  force/(eV/Å)  pressure/GPa  cycles
   1  -210.22238    288.721        0.2673         1.782      10
   2  -210.25359    290.482        0.0415        -0.015      13
   3  -210.25389    292.455        0.0759        -0.273      15
   4  -210.25896    291.413        0.0142         0.042      16

VASP's OSZICAR for MgIn2F8, on the final 4×4×3 k-mesh:
       N       E                     dE             d eps       ncg     rms          rms(c)
DAV:   1    -0.210458718755E+03   -0.21046E+03   -0.92566E+00 11240   0.637E+01    0.403E+00
DAV:   2    -0.210246347390E+03    0.21237E+00   -0.11708E+00 11528   0.294E+01    0.470E+00
DAV:   3    -0.210256601826E+03   -0.10254E-01   -0.13228E-01 11648   0.452E+00    0.439E+00
DAV:   4    -0.210271278307E+03   -0.14676E-01   -0.62447E-02 10920   0.411E+00    0.107E+00
DAV:   5    -0.210260192176E+03    0.11086E-01   -0.19832E-02 11648   0.298E+00    0.981E-01
DAV:   6    -0.210259191689E+03    0.10005E-02   -0.91123E-03 11256   0.117E+00    0.259E-01
DAV:   7    -0.210259274544E+03   -0.82854E-04   -0.59644E-04 11256   0.424E-01    0.141E-01
DAV:   8    -0.210259314111E+03   -0.39567E-04   -0.34943E-04 10664   0.236E-01    0.498E-02
DAV:   9    -0.210259298134E+03    0.15978E-04   -0.45743E-05  7368   0.122E-01    0.713E-03
DAV:  10    -0.210259301596E+03   -0.34627E-05   -0.78531E-06  4960   0.528E-02
   1 F= -.21025930E+03 E0= -.21025930E+03  d E =-.139043E-19

MgScIn2F11, as DFT relaxed it:
P1; a 5.372, b 5.378, c 14.153, α 83.5, β 83.6, γ 71.8
Mg 0.339 0.397 0.133
Mg 0.839 0.897 0.633
Sc 0.095 0.141 0.383
Sc 0.583 0.654 0.883
In 0.918 0.065 0.021
In 0.761 0.729 0.246
In 0.507 0.475 0.521
In 0.171 0.319 0.746
F 0.077 0.304 0.077
F 0.561 0.396 0.006
F 0.838 0.118 0.506
F 0.746 0.490 0.383
F 0.117 0.398 0.260
F 0.379 0.927 0.295
F 0.259 0.368 0.444
F 0.071 0.761 0.134
F 0.602 0.489 0.190
F 0.869 0.977 0.322
F 0.607 0.033 0.132
F 0.747 0.633 0.577
F 0.310 0.857 0.471
F 0.298 0.867 0.971
F 0.369 0.937 0.794
F 0.473 0.164 0.631
F 0.933 0.304 0.883
F 0.808 0.819 0.944
F 0.204 0.630 0.634
F 0.930 0.161 0.690
F 0.420 0.426 0.822
F 0.841 0.676 0.760
Mg has 6 F at 1.91–2.04 Å; Sc has 7 F at 2.00–2.20 Å; In has 7 F at 2.02–2.22 Å.

The relaxation of MgScIn2F11 on the coarser k-mesh, printed by the script:
step   energy/eV  volume/Å³  force/(eV/Å)  pressure/GPa  cycles
   1  -288.37955    390.554        0.2649         1.309      13
   2  -288.36167    382.794        0.2666         2.536      13
   3  -288.43412    386.366        0.0684         0.306      13
   4  -288.44535     387.32        0.0877        -0.042      16
   5  -288.44981    387.234         0.029        -0.121      14
   6  -288.45052    384.877        0.0395        -0.213      13
   7  -288.45109    385.905        0.0788         0.502      28
   8  -288.35136    377.117        0.3066         0.628      14
   9  -288.44874    383.954        0.0605         0.375      14
  10  -288.45034    384.746        0.0356         0.045      21

VASP's OSZICAR for MgScIn2F11, on the final 5×5×2 k-mesh:
       N       E                     dE             d eps       ncg     rms          rms(c)
DAV:   1    -0.288426099792E+03   -0.28843E+03   -0.57355E+00 14656   0.249E+01    0.342E+00
DAV:   2    -0.288446932083E+03   -0.20832E-01   -0.45535E-01 15808   0.826E+00    0.386E+00
DAV:   3    -0.288453722343E+03   -0.67903E-02   -0.45649E-02 15800   0.336E+00    0.499E+00
DAV:   4    -0.288451972567E+03    0.17498E-02   -0.30809E-02 14368   0.250E+00    0.182E+00
DAV:   5    -0.288453094921E+03   -0.11224E-02   -0.76762E-03 15808   0.127E+00    0.142E+00
DAV:   6    -0.288453227582E+03   -0.13266E-03   -0.96148E-04 15808   0.495E-01    0.113E+00
DAV:   7    -0.288453247717E+03   -0.20135E-04   -0.21560E-04 15184   0.357E-01    0.712E-01
DAV:   8    -0.288453220151E+03    0.27566E-04   -0.76871E-05 10392   0.246E-01    0.394E-01
DAV:   9    -0.288453204389E+03    0.15762E-04   -0.24826E-04 13608   0.244E-01    0.751E-02
DAV:  10    -0.288453209559E+03   -0.51699E-05   -0.24494E-05  7536   0.108E-01
   1 F= -.28845321E+03 E0= -.28845321E+03  d E =-.807984E-56

ScInF6, as DFT relaxed it:
R-3; a 5.191, b 5.191, c 14.434, α 90.0, β 90.0, γ 120.0
Sc 3a 0.000 0.000 0.000
In 3b 0.333 0.667 0.167
F 18f 0.029 0.701 0.082
Sc has 6 F at 2.02 Å; In has 6 F at 2.07 Å.

The relaxation of ScInF6 on the coarser k-mesh, printed by the script:
step  energy/eV  volume/Å³  force/(eV/Å)  pressure/GPa  cycles
   1  -80.99862    127.785        0.0654        -1.643       8
   2  -81.01761    125.243        0.0657        -1.517      11
   3  -81.05277    118.781        0.0771         -1.83      11
   4  -81.07395     112.53         0.049         -0.85      11
   5  -81.07419    111.941        0.0491         0.608      11
   6  -81.07624    111.383        0.0019         0.065      10
   7  -81.07606    112.255        0.0063        -0.133      12

VASP's OSZICAR for ScInF6, on the final 6×6×5 k-mesh:
       N       E                     dE             d eps       ncg     rms          rms(c)
DAV:   1    -0.812418365565E+02   -0.81242E+02   -0.18924E+00 13256   0.165E+01    0.317E+00
DAV:   2    -0.810711017549E+02    0.17073E+00   -0.49536E-01 13328   0.146E+01    0.103E+00
DAV:   3    -0.810756366231E+02   -0.45349E-02   -0.67095E-02 14166   0.287E+00    0.143E+00
DAV:   4    -0.810766239284E+02   -0.98731E-03   -0.54444E-03 14004   0.175E+00    0.194E+00
DAV:   5    -0.810763560627E+02    0.26787E-03   -0.40133E-03 12912   0.273E+00    0.319E-01
DAV:   6    -0.810760200227E+02    0.33604E-03   -0.17164E-03 14522   0.815E-01    0.684E-02
DAV:   7    -0.810760254650E+02   -0.54423E-05   -0.11575E-04 13040   0.103E-01    0.383E-02
DAV:   8    -0.810760249013E+02    0.56367E-06   -0.26250E-06  7234   0.336E-02
   1 F= -.81076025E+02 E0= -.81076025E+02  d E =-.106030E-35

MgInF5, as DFT relaxed it:
C2/c; a 8.625, b 6.347, c 7.241, α 90.0, β 114.4, γ 90.0
Mg 4a 0.000 0.000 0.000
In 4e 0.000 0.553 0.750
F 8f 0.255 0.544 0.867
F 8f 0.981 0.310 0.537
F 4e 0.000 0.893 0.750
Mg has 6 F at 1.93–2.00 Å; In has 7 F at 2.01–2.32 Å.

The relaxation of MgInF5 on the coarser k-mesh, printed by the script:
step   energy/eV  volume/Å³  force/(eV/Å)  pressure/GPa  cycles
   1  -126.23571    182.912        0.0188        -1.243      11
   2  -126.24628    180.513        0.0064        -0.065      13

VASP's OSZICAR for MgInF5, on the final 5×5×4 k-mesh:
       N       E                     dE             d eps       ncg     rms          rms(c)
DAV:   1    -0.126420363296E+03   -0.12642E+03   -0.24134E+00  8568   0.248E+01    0.445E+00
DAV:   2    -0.126243919647E+03    0.17644E+00   -0.54558E-01  8960   0.188E+01    0.167E+00
DAV:   3    -0.126245965304E+03   -0.20457E-02   -0.83724E-02  9224   0.287E+00    0.195E+00
DAV:   4    -0.126247014775E+03   -0.10495E-02   -0.54017E-03  9160   0.161E+00    0.290E+00
DAV:   5    -0.126246239995E+03    0.77478E-03   -0.97718E-03  8960   0.310E+00    0.596E-01
DAV:   6    -0.126246238164E+03    0.18310E-05   -0.58453E-04  8632   0.198E-01    0.359E-01
DAV:   7    -0.126246228998E+03    0.91661E-05   -0.36335E-05  5936   0.160E-01    0.243E-01
DAV:   8    -0.126246214019E+03    0.14979E-04   -0.19040E-05  5944   0.217E-01    0.472E-02
DAV:   9    -0.126246211955E+03    0.20637E-05   -0.39350E-05  5696   0.619E-02
   1 F= -.12624621E+03 E0= -.12624621E+03  d E =-.670372E-16

ScF3, as DFT relaxed it:
Pm-3m; a 4.020, b 4.020, c 4.020, α 90.0, β 90.0, γ 90.0
Sc 1a 0.000 0.000 0.000
F 3d 0.500 0.000 0.000
Sc has 6 F at 2.01 Å.

The relaxation of ScF3 on the coarser k-mesh, printed by the script:
step  energy/eV  volume/Å³  force/(eV/Å)  pressure/GPa  cycles
   1   -39.0897     65.407             0        -0.666       8
   2  -39.09026      64.97             0         0.003      13

VASP's OSZICAR for ScF3, on the final 6×6×6 k-mesh:
       N       E                     dE             d eps       ncg     rms          rms(c)
DAV:   1    -0.391117558429E+02   -0.39112E+02   -0.61079E-01  1632   0.141E+01    0.864E-01
DAV:   2    -0.390919111793E+02    0.19845E-01   -0.29354E-02  2064   0.333E+00    0.335E-01
DAV:   3    -0.390914328415E+02    0.47834E-03   -0.44104E-03  1808   0.729E-01    0.169E-01
DAV:   4    -0.390912915753E+02    0.14127E-03   -0.81112E-04  2288   0.373E-01    0.416E-02
DAV:   5    -0.390912138432E+02    0.77732E-04   -0.10430E-04  2256   0.118E-01    0.235E-02
DAV:   6    -0.390912141220E+02   -0.27888E-06   -0.15145E-05  2304   0.779E-02    0.347E-03
DAV:   7    -0.390912017815E+02    0.12341E-04   -0.58770E-07  1248   0.807E-03    0.146E-03
DAV:   8    -0.390911996661E+02    0.21154E-05   -0.19181E-07  1312   0.615E-03    0.175E-04
DAV:   9    -0.390911992867E+02    0.37937E-06   -0.67053E-08  1008   0.404E-03
   1 F= -.39091199E+02 E0= -.39091199E+02  d E =-.122971E-53

The lowest states of the two searches for ScInF6, in the potential:
group  atoms  Å³/atom  meV/atom
R-3        8    15.21       0.0
R-3        8    15.21       0.0
R32       32    15.13       0.2
R32       32    15.20       0.2
R3        32    15.19       0.2
R3        32    15.20       0.2
P2/c      32    15.18       0.2
P2/c      32    15.19       0.2
P-1       32    15.18       0.3
P1        32    15.19       0.3
P1        32    15.15       0.3
P3        24    15.14       0.3

The lowest of them:
R-3; a 5.458, b 5.458, c 14.155, α 90.0, β 90.0, γ 120.0
Sc 3a 0.000 0.000 0.000
In 3b 0.333 0.667 0.167
F 18f 0.408 0.004 0.251
Sc has 6 F at 2.01 Å; In has 6 F at 2.06 Å.

The lowest states of the two searches for MgSc2F8, in the potential:
group  atoms  Å³/atom  meV/atom
C2/m      11    12.56       0.0
C2/m      11    12.56       0.0
C2/m      22    12.57       3.1
Cmcm      22    12.62       5.8
Cmcm      22    12.62       5.8
Ama2      22    12.65       6.3
Ama2      22    12.65       6.3
C2        22    12.58      10.3
C2        22    12.58      10.3
Imm2      22    12.64      12.2
Imm2      22    12.64      12.2
C2        22    12.57      14.8

The lowest of them:
C2/m; a 8.599, b 6.577, c 5.314, α 90.0, β 113.1, γ 90.0
Mg 2a 0.000 0.000 0.000
Sc 4i 0.191 0.500 0.371
F 2b 0.000 0.500 0.000
F 4i 0.359 0.500 0.207
F 8j 0.843 0.186 0.715
F 2d 0.000 0.500 0.500
Mg has 6 F at 1.93–2.00 Å; Sc has 7 F at 1.95–2.16 Å.

The lowest states of the two searches for MgIn2F8, in the potential:
group  atoms  Å³/atom  meV/atom
C2/c      22    13.12       0.0
C2/c      22    13.12       0.0
C2/m      11    13.12       1.1
C2/m      11    13.12       1.1
C2/c      44    13.15       2.8
C2/m      22    13.13       4.0
C2/m      22    13.13       4.0
P21/c     44    12.96       6.9
Cmc21     22    13.08       7.8
Ama2      22    13.25       8.3
C2        22    13.12      10.9
Cc        44    13.11      12.1

The lowest of them:
C2/c; a 11.442, b 6.366, c 8.850, α 90.0, β 116.4, γ 90.0
Mg 4c 0.750 0.750 0.000
In 8f 0.904 0.781 0.492
F 4b 0.000 0.500 0.500
F 8f 0.814 0.782 0.239
F 8f 0.222 0.562 0.978
F 8f 0.082 0.122 0.990
F 4e 0.000 0.200 0.250
Mg has 6 F at 1.92–2.05 Å; In has 7 F at 2.01–2.26 Å.

The lowest states of the two searches for MgInF5, in the potential:
group  atoms  Å³/atom  meV/atom
C2/c      14    12.80       0.0
C2/c      14    12.80       0.0
P21/c     28    12.63       1.7
P21/c     28    12.63       1.7
P21/c     28    11.00       6.9
P21/c     28    11.00       6.9
C2221     14    12.45       7.3
C2221     14    12.45       7.3
P-1       28    12.31      12.4
P-1       14    12.20      12.4
P21       28    12.43      12.9
P21       28    12.42      12.9

The lowest of them:
C2/c; a 8.601, b 6.332, c 7.227, α 90.0, β 114.4, γ 90.0
Mg 4a 0.000 0.000 0.500
In 4e 0.000 0.448 0.250
F 8f 0.254 0.540 0.868
F 8f 0.016 0.689 0.461
F 4e 0.000 0.111 0.250
Mg has 6 F at 1.94–2.00 Å; In has 7 F at 2.00–2.32 Å.

The lowest states of the two searches for Mg2ScInF10, in the potential:
group  atoms  Å³/atom  meV/atom
C2        14    12.61       0.0
C2        14    12.61       0.0
P2/c      28    12.61       0.1
P-1       28    12.60       0.3
P-1       28    12.61       0.4
P-1       28    12.61       0.4
P-1       28    12.61       0.6
P-1       28    12.61       0.6
P-1       28    12.61       0.6
P-1       28    12.61       0.6
Pmn21     28    12.67       1.3
P21/m     28    12.67       1.3

The lowest of them:
C2; a 8.560, b 6.307, c 7.178, α 90.0, β 114.3, γ 90.0
Mg 4c 0.998 0.499 0.747
Sc 2b 0.000 0.948 0.500
In 2a 0.000 0.051 0.000
F 4c 0.755 0.537 0.117
F 4c 0.249 0.462 0.381
F 4c 0.013 0.188 0.704
F 4c 0.984 0.813 0.784
F 2a 0.000 0.387 0.000
F 2b 0.000 0.615 0.500
Mg has 6 F at 1.93–2.01 Å; Sc has 7 F at 1.96–2.26 Å; In has 7 F at 1.99–2.34 Å.

The lowest states of the two searches for MgSc2InF11, in the potential:
group  atoms  Å³/atom  meV/atom
Cc        30    12.91       0.0
Cc        30    12.91       0.0
C2        30    12.91       0.2
C2        30    12.90       0.2
P-1       30    12.91       0.6
P-1       30    12.90       0.6
P1        30    12.91       2.1
P1        30    12.91       2.1
P1        30    12.91       2.2
P1        30    12.91       2.2
C2/c      30    12.92       3.2
P1        30    12.86      12.2

The lowest of them:
Cc; a 13.988, b 6.321, c 8.841, α 90.0, β 97.9, γ 90.0
Mg 4a 0.251 0.251 0.500
Sc 4a 0.363 0.287 0.123
Sc 4a 0.498 0.256 0.752
In 4a 0.137 0.788 0.381
F 4a 0.079 0.494 0.333
F 4a 0.421 0.002 0.175
F 4a 0.375 0.624 0.120
F 4a 0.125 0.124 0.383
F 4a 0.498 0.391 0.251
F 4a 0.236 0.434 0.006
F 4a 0.269 0.064 0.000
F 4a 0.431 0.291 0.936
F 4a 0.068 0.791 0.571
F 4a 0.198 0.782 0.188
F 4a 0.302 0.283 0.309
Mg has 6 F at 1.92–2.07 Å; Sc has 7 F at 1.96–2.24 Å; In has 7 F at 2.01–2.22 Å.

The lowest states of the two searches for MgScIn2F11, in the potential:
group  atoms  Å³/atom  meV/atom
P-1       30    13.02       0.0
P1        30    12.98       1.9
P1        30    12.96       2.1
P1        30    12.94       2.4
P1        30    13.01       2.8
P1        30    12.98       3.0
P1        30    12.94       3.2
P1        30    12.93       3.2
P1        30    12.92       3.2
C2        30    12.96       4.2
P1        30    13.04       4.6
P1        30    12.93       5.0

The lowest of them:
P1; a 5.422, b 5.425, c 14.133, α 83.5, β 83.5, γ 71.6
Mg 0.603 0.661 0.867
Mg 0.103 0.161 0.367
Sc 0.857 0.907 0.617
Sc 0.349 0.415 0.117
In 0.938 0.083 0.980
In 0.268 0.238 0.754
In 0.525 0.496 0.479
In 0.681 0.826 0.254
F 0.722 0.906 0.923
F 0.606 0.429 0.993
F 0.871 0.165 0.494
F 0.508 0.256 0.617
F 0.599 0.893 0.740
F 0.043 0.595 0.701
F 0.660 0.725 0.552
F 0.251 0.940 0.869
F 0.483 0.417 0.811
F 0.041 0.099 0.681
F 0.955 0.382 0.865
F 0.348 0.279 0.423
F 0.166 0.719 0.532
F 0.161 0.725 0.033
F 0.041 0.604 0.202
F 0.824 0.513 0.365
F 0.698 0.066 0.117
F 0.166 0.221 0.053
F 0.381 0.809 0.368
F 0.857 0.043 0.311
F 0.547 0.597 0.181
F 0.335 0.157 0.240
Mg has 6 F at 1.92–2.07 Å; Sc has 7 F at 2.00–2.21 Å; In has 7 F at 2.01–2.22 Å.

The lowest states of the two searches for Sm2ScInF12, in the potential:
group  atoms  Å³/atom  meV/atom
P21       32    11.87       0.0
Pm        16    11.87       0.0
Pm        16    11.86       0.0
P21       32    11.87       0.1
P-1       32    12.38       2.8
Pm        32    11.92       3.9
P21/m     32    11.92       3.9
Pmn21     32    11.89       4.2
Amm2      16    12.38       4.4
Pm        32    11.89       5.0
Cm        32    11.89       5.2
Pm        32    11.88       5.4

The lowest of them:
P21; a 9.040, b 4.677, c 9.043, α 90.0, β 96.7, γ 90.0
Sm 2a 0.563 0.568 0.811
Sm 2a 0.937 0.068 0.686
Sc 2a 0.323 0.983 0.572
In 2a 0.822 0.980 0.074
F 2a 0.989 0.099 0.239
F 2a 0.731 0.353 0.981
F 2a 0.769 0.844 0.519
F 2a 0.723 0.359 0.655
F 2a 0.774 0.862 0.840
F 2a 0.191 0.166 0.748
F 2a 0.312 0.671 0.744
F 2a 0.996 0.664 0.062
F 2a 0.094 0.859 0.526
F 2a 0.485 0.106 0.734
F 2a 0.500 0.673 0.559
F 2a 0.590 0.862 0.025
Sm has 9 F at 2.27–2.68 Å; Sc has 8 F at 2.01–2.28 Å; In has 8 F at 2.06–2.33 Å.
